# A molecule's splitting by DFT for S1: LuGa2W3

Its self-consistent runs, the preliminary ones and those for corrections included. Energies and band edges depend on the cutoff and k-points, and different programs and functionals share no zero. A gap that is reported also takes in k-points off these meshes
| Program | Functional | Cutoff (eV) | Cell | Å³/atom | k-points | Energy (eV) | Band edges on its mesh (eV) | Pressure (GPa) | Largest force (eV/Å) |
| --- | --- | --- | --- | --- | --- | --- | --- | --- | --- |
| Our DFT code | r2scan | 500 | Lu4W12Ga8 | 17.092 | 10 | −214070.13320 |  | 1.721 | 0.1202 |
| Our DFT code | r2scan | 500 | Lu4W12Ga8 | 17.250 | 33 | −214070.21908 |  | −0.003 | 0.0020 |
| Our DFT code | r2scan | 500 | Lu4W12Ga8 | 17.250 | 72 | −214070.20677 |  | −0.009 | 0.0492 |
| Our DFT code | r2scan | 500 | Ga8Lu4W12 | 33.819 | 20 | −214064.66205 |  | −0.105 | 0.4519 |
| Our DFT code | r2scan | 500 | N1H3 | 487.500 | 1 | −433.65397 | −6.4383 −0.1960 | −0.000 | 0.0009 |
| Our DFT code | r2scan | 500 | Ga16Lu8W24N1H3 | 31.217 | 10 | −428563.20129 |  | −0.205 | 0.3659 |
| Our DFT code | r2scan | 500 | Ga16Lu8W24 | 33.819 | 7 | −428129.31445 |  | −0.101 | 0.4528 |
| Our DFT code | r2scan | 500 | Ga16Lu8W24N1H3 | 31.217 | 10 | −428563.04975 |  | −0.126 | 0.4504 |
| Our DFT code | r2scan | 500 | Ga16Lu8W24 | 33.819 | 7 | −428129.31450 |  | −0.101 | 0.4528 |
| Our DFT code | r2scan | 500 | Ga16Lu8W24N1H3 | 31.217 | 10 | −428562.59870 |  | −0.186 | 0.4303 |
| Our DFT code | r2scan | 500 | Ga16Lu8W24N1H3 | 31.217 | 10 | −428563.21888 |  | −0.397 | 0.3585 |
| Our DFT code | r2scan | 500 | Ga16Lu8W24N1H3 | 31.217 | 10 | −428563.23694 |  | −0.314 | 0.3633 |
| Our DFT code | r2scan | 500 | Ga16Lu8W24N1H3 | 31.217 | 10 | −428563.23870 |  | −0.315 | 0.3567 |
| Our DFT code | r2scan | 500 | Ga16Lu8W24N1H3 | 31.217 | 10 | −428563.26249 |  | −0.273 | 0.3778 |
| Our DFT code | r2scan | 500 | Ga16Lu8W24N1H3 | 31.217 | 10 | −428563.02149 |  | −0.118 | 0.4548 |
| Our DFT code | r2scan | 500 | Ga16Lu8W24N1H3 | 31.217 | 10 | −428563.04360 |  | −0.124 | 0.4741 |
| Our DFT code | r2scan | 500 | Ga16Lu8W24N1H3 | 31.217 | 10 | −428563.07580 |  | −0.131 | 0.4796 |
| Our DFT code | r2scan | 500 | Ga16Lu8W24N1H3 | 31.217 | 10 | −428563.12928 |  | −0.152 | 0.4916 |
| Our DFT code | r2scan | 500 | Ga16Lu8W24N1H3 | 31.217 | 10 | −428563.20913 |  | −0.185 | 0.5066 |
| Our DFT code | r2scan | 500 | Ga16Lu8W24N1H3 | 31.217 | 10 | −428563.32960 |  | −0.240 | 0.5272 |
| Our DFT code | r2scan | 500 | Ga16Lu8W24N1H3 | 31.217 | 10 | −428563.50941 |  | −0.337 | 0.5769 |
| Our DFT code | r2scan | 500 | Ga16Lu8W24N1H3 | 31.217 | 10 | −428563.69850 |  | −0.322 | 0.5375 |
| Our DFT code | r2scan | 500 | Ga16Lu8W24N1H3 | 31.217 | 10 | −428563.88955 |  | −0.207 | 0.5487 |
| Our DFT code | r2scan | 500 | Ga16Lu8W24N1H3 | 31.217 | 10 | −428563.90940 |  | −0.219 | 0.5231 |
| Our DFT code | r2scan | 500 | Ga16Lu8W24N1H3 | 31.217 | 10 | −428563.98255 |  | −0.080 | 0.4479 |
| Our DFT code | r2scan | 500 | Ga16Lu8W24N1H3 | 31.217 | 10 | −428563.98302 |  | −0.001 | 0.4350 |
| Our DFT code | r2scan | 500 | Ga16Lu8W24N1H3 | 31.217 | 10 | −428564.00543 |  | −0.002 | 0.4306 |
| Our DFT code | r2scan | 500 | Ga16Lu8W24N1H3 | 31.217 | 10 | −428564.01155 |  | 0.001 | 0.4243 |
| Our DFT code | r2scan | 500 | Ga16Lu8W24N1H3 | 31.217 | 10 | −428564.01030 |  | −0.002 | 0.4228 |
| Our DFT code | r2scan | 500 | Ga16Lu8W24N1H3 | 31.217 | 10 | −428564.05718 |  | −0.201 | 0.4002 |
| Our DFT code | r2scan | 500 | Ga16Lu8W24N1H3 | 31.217 | 10 | −428563.67580 |  | −0.214 | 0.3312 |
| Our DFT code | r2scan | 500 | Ga16Lu8W24N1H3 | 31.217 | 20 | −428563.23256 |  | −0.319 | 0.3592 |
| Our DFT code | r2scan | 500 | Ga16Lu8W24 | 33.819 | 13 | −428129.32249 |  | −0.104 | 0.4505 |
| Our DFT code | r2scan | 500 | Ga16Lu8W24N1H3 | 31.217 | 20 | −428564.04745 |  | −0.204 | 0.3971 |
| Our DFT code | r2scan | 500 | Ga16Lu8W24N1H3 | 31.217 | 20 | −428563.66201 |  | −0.218 | 0.3320 |

Further known sources of error: the slab's atoms that were held still.
